# The study of self-trapping for BaSeO3: Ba3Sr2PbSe6O18

Its other runs
| Program | Run | Functional | Cutoff or basis | Atoms | k-mesh | Energy (eV) | Levels round the gap (eV) |
| --- | --- | --- | --- | --- | --- | --- | --- |
| VASP | supercell | pbesol | 300 eV | 80 | one point | −498.37968 | 1.329 1.341 5.310 5.327 |
| VASP | supercell | r2scan+rvv10 | 420 eV | 80 | one point | −1089.00112 | 0.954 0.956 5.479 5.487 |
| VASP | neutral supercell distorted for a carrier | pbesol | 300 eV | 80 | one point | −497.49599 | 1.353 1.464 3.943 5.045 |
| VASP | neutral supercell distorted for a carrier | pbesol | 300 eV | 80 | one point | −497.54867 | 1.359 1.466 3.997 5.050 |
| VASP | neutral supercell distorted for a carrier | r2scan+rvv10 | 420 eV | 80 | one point | −1088.07403 | 0.983 1.088 4.032 5.186 |
| VASP | supercell | pbesol | 300 eV | 80 | one point | −498.37863 | 1.329 1.340 5.311 5.327 |
| VASP | neutral supercell distorted for a carrier | pbesol | 300 eV | 80 | one point | −497.62613 | 1.358 1.466 4.083 5.080 |
| VASP | neutral supercell distorted for a carrier | pbesol | 300 eV | 80 | one point | −497.80419 | 1.355 1.465 4.338 4.944 |
| VASP | neutral supercell distorted for a carrier | pbesol | 300 eV | 80 | one point | −497.90240 | 1.353 1.465 4.590 4.805 |
| VASP | neutral supercell distorted for a carrier | pbesol | 300 eV | 80 | one point | −497.56976 | 1.345 1.454 4.024 5.079 |
| VASP | neutral supercell distorted for a carrier | pbesol | 300 eV | 80 | one point | −497.61408 | 1.347 1.455 4.106 4.973 |
| VASP | neutral supercell distorted for a carrier | pbesol | 300 eV | 80 | one point | −497.66709 | 1.345 1.453 4.129 5.086 |
| VASP | neutral supercell distorted for a carrier | r2scan+rvv10 | 420 eV | 80 | one point | −1088.20744 | 0.975 1.080 4.182 5.210 |
